# Tests for magnetic moments: Sn5PbCO4

The nominal charges in Sn5PbCO4 are Sn +2, Pb +2, C -4 and O -2.

Our DFT code, spin-polarised r²SCAN, polymorph F1 (state F1-1), seeded moments: parallel (some lines and columns)
Crystal: 44 atoms, lattice volume = 927.573 Å³
Starting moments: Σ|m| = 44 μB on 44 of 44 sites
SCF iter   1: F=-178531.077525 eV  dr2=3.47e1  M=2.515 μB ∫|m|=5.302 μB
SCF iter   2: F=-178540.965196 eV  dr2=1.88e1  M=2.048 μB ∫|m|=4.085 μB
SCF iter  11: F=-178552.057810 eV  dr2=3.59e-3  M=0.331 μB ∫|m|=0.388 μB
SCF iter  20: F=-178552.059616 eV  dr2=1.62e-8  M=0.291 μB ∫|m|=0.322 μB
SCF converged after 20 iterations
Magnetization: 0.2912 μB (224.1456 up, 223.8544 down)
Absolute magnetization: 0.3258 μB (∫|ρ↑−ρ↓|, with the PAW one-centre terms)
E sigma→0 (E₀):  -178552.053131 eV

Our DFT code, spin-polarised r²SCAN, polymorph F1 (state F1-1), seeded moments: opposed 1 (some lines and columns)
Crystal: 44 atoms, lattice volume = 927.573 Å³
Starting moments: Σ|m| = 44 μB on 44 of 44 sites
SCF iter   1: F=-178531.199382 eV  dr2=3.40e1  M=0.022 μB ∫|m|=6.530 μB
SCF iter   2: F=-178547.938347 eV  dr2=8.69e0  M=0.141 μB ∫|m|=5.355 μB
SCF iter  11: F=-178552.057090 eV  dr2=3.86e-4  M=0.175 μB ∫|m|=0.313 μB
SCF iter  20: F=-178552.059616 eV  dr2=1.25e-8  M=0.292 μB ∫|m|=0.323 μB
SCF converged after 20 iterations
Magnetization: 0.2917 μB (224.1459 up, 223.8541 down)
Absolute magnetization: 0.3265 μB (∫|ρ↑−ρ↓|, with the PAW one-centre terms)
E sigma→0 (E₀):  -178552.053137 eV

Our DFT code, spin-polarised r²SCAN, polymorph F1 (state F1-1), seeded moments: opposed 2 (some lines and columns)
Crystal: 44 atoms, lattice volume = 927.573 Å³
Starting moments: Σ|m| = 44 μB on 44 of 44 sites
SCF iter   1: F=-178531.286864 eV  dr2=3.40e1  M=-0.125 μB ∫|m|=6.266 μB
SCF iter   2: F=-178547.995848 eV  dr2=8.69e0  M=0.028 μB ∫|m|=5.132 μB
SCF iter  12: F=-178552.059435 eV  dr2=4.01e-5  M=0.153 μB ∫|m|=0.182 μB
SCF iter  22: F=-178552.059616 eV  dr2=3.29e-9  M=0.291 μB ∫|m|=0.322 μB
SCF converged after 22 iterations
Magnetization: 0.2910 μB (224.1455 up, 223.8545 down)
Absolute magnetization: 0.3256 μB (∫|ρ↑−ρ↓|, with the PAW one-centre terms)
E sigma→0 (E₀):  -178552.053129 eV

Fixed total moments in r²SCAN, polymorph F1 (state F1-1). The parallel start kept small moments, so its end isn't the state with M = 0
M (μB a cell)  E (eV)         above that end (meV a cell)
1.1            -178552.02345  29.68
2.2            -178551.88723  165.90
4.4            -178551.41131  641.83
8.8            -178549.10337  2949.76
17.6           -178539.3455   12707.63

Our DFT code, spin-polarised r²SCAN, polymorph S219, seeded moments: parallel (some lines and columns)
Crystal: 22 atoms, lattice volume = 519.574 Å³
Starting moments: Σ|m| = 22 μB on 22 of 22 sites
SCF iter   1: F=-89266.902826 eV  dr2=1.54e1  M=1.000 μB ∫|m|=2.577 μB
SCF iter   2: F=-89271.070547 eV  dr2=8.40e0  M=1.003 μB ∫|m|=2.203 μB
SCF iter  12: F=-89275.649407 eV  dr2=8.06e-4  M=0.028 μB ∫|m|=0.053 μB
SCF iter  22: F=-89275.649544 eV  dr2=1.13e-10  M=-0.000 μB ∫|m|=0.002 μB
SCF converged after 22 iterations
Magnetization: -0.0000 μB (112.0000 up, 112.0000 down)
Absolute magnetization: 0.0021 μB (∫|ρ↑−ρ↓|, with the PAW one-centre terms)
E sigma→0 (E₀):  -89275.647309 eV

Our DFT code, spin-polarised r²SCAN, polymorph S219, seeded moments: opposed 1 (some lines and columns)
Crystal: 22 atoms, lattice volume = 519.574 Å³
Starting moments: Σ|m| = 22 μB on 22 of 22 sites
SCF iter   1: F=-89266.218145 eV  dr2=1.55e1  M=0.356 μB ∫|m|=3.684 μB
SCF iter   2: F=-89272.871834 eV  dr2=5.61e0  M=0.216 μB ∫|m|=2.992 μB
SCF iter  14: F=-89275.649537 eV  dr2=1.35e-5  M=0.002 μB ∫|m|=0.015 μB
SCF iter  26: F=-89275.649544 eV  dr2=6.11e-10  M=0.000 μB ∫|m|=0.002 μB
SCF converged after 26 iterations
Magnetization: 0.0000 μB (112.0000 up, 112.0000 down)
Absolute magnetization: 0.0021 μB (∫|ρ↑−ρ↓|, with the PAW one-centre terms)
E sigma→0 (E₀):  -89275.647309 eV

Our DFT code, spin-polarised r²SCAN, polymorph S219, seeded moments: opposed 2 (some lines and columns)
Crystal: 22 atoms, lattice volume = 519.574 Å³
Starting moments: Σ|m| = 22 μB on 22 of 22 sites
SCF iter   1: F=-89266.246678 eV  dr2=1.57e1  M=-0.232 μB ∫|m|=2.971 μB
SCF iter   2: F=-89269.697141 eV  dr2=1.00e1  M=-0.260 μB ∫|m|=2.457 μB
SCF iter  15: F=-89275.649540 eV  dr2=1.69e-5  M=-0.000 μB ∫|m|=0.019 μB
SCF iter  29: F=-89275.649544 eV  dr2=1.32e-9  M=0.000 μB ∫|m|=0.002 μB
SCF converged after 29 iterations
Magnetization: 0.0000 μB (112.0000 up, 112.0000 down)
Absolute magnetization: 0.0019 μB (∫|ρ↑−ρ↓|, with the PAW one-centre terms)
E sigma→0 (E₀):  -89275.647309 eV

Fixed total moments in r²SCAN, polymorph S219
M (μB a cell)  E (eV)        above M = 0 (meV a cell)
0.55           -89275.63558  11.73
1.1            -89275.61672  30.59
2.2            -89275.28949  357.82
4.4            -89273.55779  2089.52
8.8            -89269.01758  6629.73

Our DFT code, spin-polarised r²SCAN, polymorph S363, seeded moments: parallel (some lines and columns)
Crystal: 22 atoms, lattice volume = 520.226 Å³
Starting moments: Σ|m| = 22 μB on 22 of 22 sites
SCF iter   1: F=-89266.828417 eV  dr2=1.54e1  M=1.000 μB ∫|m|=2.582 μB
SCF iter   2: F=-89270.754297 eV  dr2=8.78e0  M=1.000 μB ∫|m|=2.200 μB
SCF iter  12: F=-89275.591326 eV  dr2=9.36e-4  M=0.224 μB ∫|m|=0.274 μB
SCF iter  23: F=-89275.593715 eV  dr2=9.75e-10  M=0.000 μB ∫|m|=0.000 μB
SCF converged after 23 iterations
Magnetization: 0.0001 μB (112.0001 up, 111.9999 down)
Absolute magnetization: 0.0002 μB (∫|ρ↑−ρ↓|, with the PAW one-centre terms)
E sigma→0 (E₀):  -89275.590257 eV

Our DFT code, spin-polarised r²SCAN, polymorph S363, seeded moments: opposed 1 (some lines and columns)
Crystal: 22 atoms, lattice volume = 520.226 Å³
Starting moments: Σ|m| = 22 μB on 22 of 22 sites
SCF iter   1: F=-89265.857340 eV  dr2=1.59e1  M=-0.202 μB ∫|m|=3.611 μB
SCF iter   2: F=-89269.549561 eV  dr2=9.98e0  M=-0.233 μB ∫|m|=2.960 μB
SCF iter  12: F=-89275.592562 eV  dr2=3.40e-3  M=0.001 μB ∫|m|=0.081 μB
SCF iter  22: F=-89275.593714 eV  dr2=2.94e-10  M=0.000 μB ∫|m|=0.005 μB
SCF converged after 22 iterations
Magnetization: 0.0000 μB (112.0000 up, 112.0000 down)
Absolute magnetization: 0.0048 μB (∫|ρ↑−ρ↓|, with the PAW one-centre terms)
E sigma→0 (E₀):  -89275.590257 eV

Our DFT code, spin-polarised r²SCAN, polymorph S363, seeded moments: opposed 2 (some lines and columns)
Crystal: 22 atoms, lattice volume = 520.226 Å³
Starting moments: Σ|m| = 22 μB on 22 of 22 sites
SCF iter   1: F=-89265.955230 eV  dr2=1.58e1  M=-0.211 μB ∫|m|=3.098 μB
SCF iter   2: F=-89269.586498 eV  dr2=9.99e0  M=-0.187 μB ∫|m|=2.552 μB
SCF iter  12: F=-89275.587036 eV  dr2=1.17e-2  M=0.002 μB ∫|m|=0.131 μB
SCF iter  23: F=-89275.593714 eV  dr2=3.18e-10  M=-0.000 μB ∫|m|=0.012 μB
SCF converged after 23 iterations
Magnetization: -0.0000 μB (112.0000 up, 112.0000 down)
Absolute magnetization: 0.0126 μB (∫|ρ↑−ρ↓|, with the PAW one-centre terms)
E sigma→0 (E₀):  -89275.590257 eV

Fixed total moments in r²SCAN, polymorph S363
M (μB a cell)  E (eV)        above M = 0 (meV a cell)
0.55           -89275.58422  6.04
1.1            -89275.57044  19.82
2.2            -89275.24581  344.45
4.4            -89273.50187  2088.38
8.8            -89268.94993  6640.32

Fixed total moments in r²SCAN, polymorph F2 (state F2-1). The parallel start kept small moments, so its end isn't the state with M = 0
M (μB a cell)  E (eV)         above that end (meV a cell)
1.1            -178551.83976  0.14
2.2            -178551.82746  12.44
4.4            -178551.30449  535.41
8.8            -178548.98187  2858.03
17.6           -178539.148    12691.90

Our DFT code, spin-polarised r²SCAN, polymorph F3 (state F3-1), seeded moments: parallel (some lines and columns)
Crystal: 44 atoms, lattice volume = 928.278 Å³
Starting moments: Σ|m| = 44 μB on 44 of 44 sites
SCF iter   1: F=-178530.685802 eV  dr2=3.53e1  M=2.748 μB ∫|m|=5.548 μB
SCF iter   2: F=-178540.854063 eV  dr2=1.87e1  M=2.505 μB ∫|m|=4.520 μB
SCF iter  12: F=-178551.878361 eV  dr2=1.00e-4  M=0.016 μB ∫|m|=0.069 μB
SCF iter  22: F=-178551.878533 eV  dr2=3.91e-11  M=0.000 μB ∫|m|=0.001 μB
SCF converged after 22 iterations
Magnetization: 0.0000 μB (224.0000 up, 224.0000 down)
Absolute magnetization: 0.0009 μB (∫|ρ↑−ρ↓|, with the PAW one-centre terms)
E sigma→0 (E₀):  -178551.876306 eV

Our DFT code, spin-polarised r²SCAN, polymorph F3 (state F3-1), seeded moments: opposed 1 (some lines and columns)
Crystal: 44 atoms, lattice volume = 928.278 Å³
Starting moments: Σ|m| = 44 μB on 44 of 44 sites
SCF iter   1: F=-178530.190769 eV  dr2=3.50e1  M=0.617 μB ∫|m|=6.664 μB
SCF iter   2: F=-178539.253063 eV  dr2=2.05e1  M=0.580 μB ∫|m|=5.506 μB
SCF iter  12: F=-178551.877989 eV  dr2=8.30e-4  M=0.001 μB ∫|m|=0.075 μB
SCF iter  22: F=-178551.878533 eV  dr2=1.59e-10  M=0.000 μB ∫|m|=0.001 μB
SCF converged after 22 iterations
Magnetization: 0.0000 μB (224.0000 up, 224.0000 down)
Absolute magnetization: 0.0008 μB (∫|ρ↑−ρ↓|, with the PAW one-centre terms)
E sigma→0 (E₀):  -178551.876306 eV

Our DFT code, spin-polarised r²SCAN, polymorph F3 (state F3-1), seeded moments: opposed 2 (some lines and columns)
Crystal: 44 atoms, lattice volume = 928.278 Å³
Starting moments: Σ|m| = 44 μB on 44 of 44 sites
SCF iter   1: F=-178530.197475 eV  dr2=3.51e1  M=-0.751 μB ∫|m|=6.060 μB
SCF iter   2: F=-178539.046589 eV  dr2=2.10e1  M=-0.704 μB ∫|m|=4.970 μB
SCF iter  12: F=-178551.877863 eV  dr2=6.13e-4  M=-0.001 μB ∫|m|=0.127 μB
SCF iter  23: F=-178551.878533 eV  dr2=1.68e-10  M=0.000 μB ∫|m|=0.001 μB
SCF converged after 23 iterations
Magnetization: 0.0000 μB (224.0000 up, 224.0000 down)
Absolute magnetization: 0.0007 μB (∫|ρ↑−ρ↓|, with the PAW one-centre terms)
E sigma→0 (E₀):  -178551.876306 eV

Fixed total moments in r²SCAN, polymorph F3 (state F3-1)
M (μB a cell)  E (eV)         above M = 0 (meV a cell)
1.1            -178551.83002  46.29
2.2            -178551.7172   159.11
4.4            -178551.22507  651.24
8.8            -178548.66627  3210.04
17.6           -178539.17896  12697.35

Our DFT code, spin-polarised r²SCAN, polymorph S105 (state S75), seeded moments: parallel (some lines and columns)
Crystal: 44 atoms, lattice volume = 940.226 Å³
Starting moments: Σ|m| = 44 μB on 44 of 44 sites
SCF iter   1: F=-178532.409060 eV  dr2=3.33e1  M=2.494 μB ∫|m|=5.424 μB
SCF iter   2: F=-178541.255662 eV  dr2=1.86e1  M=2.070 μB ∫|m|=4.212 μB
SCF iter  11: F=-178551.947906 eV  dr2=4.68e-3  M=0.360 μB ∫|m|=0.433 μB
SCF iter  21: F=-178551.951329 eV  dr2=7.26e-9  M=0.319 μB ∫|m|=0.377 μB
SCF converged after 21 iterations
Magnetization: 0.3185 μB (224.1593 up, 223.8407 down)
Absolute magnetization: 0.3810 μB (∫|ρ↑−ρ↓|, with the PAW one-centre terms)
E sigma→0 (E₀):  -178551.945694 eV

Our DFT code, spin-polarised r²SCAN, polymorph S105 (state S75), seeded moments: opposed 1 (some lines and columns)
Crystal: 44 atoms, lattice volume = 940.226 Å³
Starting moments: Σ|m| = 44 μB on 44 of 44 sites
SCF iter   1: F=-178532.455226 eV  dr2=3.25e1  M=0.017 μB ∫|m|=6.699 μB
SCF iter   2: F=-178541.133861 eV  dr2=1.83e1  M=0.024 μB ∫|m|=5.517 μB
SCF iter  12: F=-178551.945445 eV  dr2=1.63e-3  M=0.271 μB ∫|m|=0.485 μB
SCF iter  22: F=-178551.951329 eV  dr2=4.12e-9  M=0.319 μB ∫|m|=0.377 μB
SCF converged after 22 iterations
Magnetization: 0.3185 μB (224.1593 up, 223.8407 down)
Absolute magnetization: 0.3810 μB (∫|ρ↑−ρ↓|, with the PAW one-centre terms)
E sigma→0 (E₀):  -178551.945694 eV

Our DFT code, spin-polarised r²SCAN, polymorph S105 (state S75), seeded moments: opposed 2 (some lines and columns)
Crystal: 44 atoms, lattice volume = 940.226 Å³
Starting moments: Σ|m| = 44 μB on 44 of 44 sites
SCF iter   1: F=-178532.386666 eV  dr2=3.27e1  M=-0.810 μB ∫|m|=6.482 μB
SCF iter   2: F=-178547.734999 eV  dr2=8.83e0  M=-0.427 μB ∫|m|=5.181 μB
SCF iter  11: F=-178551.948950 eV  dr2=2.49e-4  M=-0.291 μB ∫|m|=0.444 μB
SCF iter  20: F=-178551.951329 eV  dr2=9.40e-10  M=-0.319 μB ∫|m|=0.377 μB
SCF converged after 20 iterations
Magnetization: -0.3185 μB (223.8407 up, 224.1593 down)
Absolute magnetization: 0.3811 μB (∫|ρ↑−ρ↓|, with the PAW one-centre terms)
E sigma→0 (E₀):  -178551.945695 eV

Fixed total moments in r²SCAN, polymorph S105 (state S75). The parallel start kept small moments, so its end isn't the state with M = 0
M (μB a cell)  E (eV)         above that end (meV a cell)
1.1            -178551.88888  56.81
2.2            -178551.74977  195.92
4.4            -178551.23099  714.71
8.8            -178548.54118  3404.51
17.6           -178538.97886  12966.83

Fixed total moments in r²SCAN, polymorph S140 (state S133). The parallel start kept small moments, so its end isn't the state with M = 0
M (μB a cell)  E (eV)        above that end (meV a cell)
0.55           -89275.60937  0.39
1.1            -89275.59653  13.23
2.2            -89275.2615   348.25
4.4            -89273.51166  2098.10
8.8            -89268.98111  6628.64

Our DFT code, spin-polarised r²SCAN, polymorph S252, seeded moments: parallel (some lines and columns)
Crystal: 22 atoms, lattice volume = 518.087 Å³
Starting moments: Σ|m| = 22 μB on 22 of 22 sites
SCF iter   1: F=-89266.814504 eV  dr2=1.55e1  M=1.000 μB ∫|m|=2.587 μB
SCF iter   2: F=-89270.727732 eV  dr2=8.86e0  M=1.000 μB ∫|m|=2.206 μB
SCF iter  12: F=-89275.616729 eV  dr2=4.99e-4  M=-0.009 μB ∫|m|=0.029 μB
SCF iter  22: F=-89275.616811 eV  dr2=3.69e-10  M=0.000 μB ∫|m|=0.000 μB
SCF converged after 22 iterations
Magnetization: 0.0000 μB (112.0000 up, 112.0000 down)
Absolute magnetization: 0.0000 μB (∫|ρ↑−ρ↓|, with the PAW one-centre terms)
E sigma→0 (E₀):  -89275.614017 eV

Our DFT code, spin-polarised r²SCAN, polymorph S252, seeded moments: opposed 2 (some lines and columns)
Crystal: 22 atoms, lattice volume = 518.087 Å³
Starting moments: Σ|m| = 22 μB on 22 of 22 sites
SCF iter   1: F=-89266.035751 eV  dr2=1.59e1  M=-0.189 μB ∫|m|=2.966 μB
SCF iter   2: F=-89269.725449 eV  dr2=9.94e0  M=-0.222 μB ∫|m|=2.454 μB
SCF iter  18: F=-89275.616811 eV  dr2=1.41e-7  M=0.000 μB ∫|m|=0.017 μB
SCF iter  34: F=-89275.616811 eV  dr2=2.61e-11  M=0.000 μB ∫|m|=0.015 μB
SCF converged after 34 iterations
Magnetization: 0.0000 μB (112.0000 up, 112.0000 down)
Absolute magnetization: 0.0153 μB (∫|ρ↑−ρ↓|, with the PAW one-centre terms)
E sigma→0 (E₀):  -89275.614018 eV

Fixed total moments in r²SCAN, polymorph S252
M (μB a cell)  E (eV)        above M = 0 (meV a cell)
0.55           -89275.60301  11.00
1.1            -89275.58982  24.20
2.2            -89275.25284  361.18
4.4            -89273.49349  2120.53
8.8            -89268.96893  6645.09

Fixed total moments in r²SCAN, polymorph S258. The parallel start kept small moments, so its end isn't the state with M = 0
M (μB a cell)  E (eV)         above that end (meV a cell)
1.1            -178551.38931  8.67
2.2            -178551.39522  2.75
4.4            -178550.74741  650.56
8.8            -178547.35351  4044.46
17.6           -178538.07164  13326.33

Fixed total moments in r²SCAN, polymorph S291. The parallel start kept small moments, so its end isn't the state with M = 0
M (μB a cell)  E (eV)        above that end (meV a cell)
0.55           -89275.64682  5.45
1.1            -89275.64749  4.78
2.2            -89275.30065  351.62
4.4            -89273.58385  2068.42
8.8            -89268.94998  6702.29

Our DFT code, spin-polarised r²SCAN, polymorph S299, seeded moments: parallel (some lines and columns)
Crystal: 22 atoms, lattice volume = 506.008 Å³
Starting moments: Σ|m| = 22 μB on 22 of 22 sites
SCF iter   1: F=-89266.525719 eV  dr2=1.57e1  M=0.992 μB ∫|m|=2.584 μB
SCF iter   2: F=-89270.689418 eV  dr2=8.76e0  M=0.863 μB ∫|m|=2.077 μB
SCF iter  10: F=-89275.596940 eV  dr2=8.03e-4  M=0.418 μB ∫|m|=0.502 μB
SCF iter  19: F=-89275.597873 eV  dr2=3.43e-9  M=0.414 μB ∫|m|=0.465 μB
SCF converged after 19 iterations
Magnetization: 0.4140 μB (112.2070 up, 111.7930 down)
Absolute magnetization: 0.4622 μB (∫|ρ↑−ρ↓|, with the PAW one-centre terms)
E sigma→0 (E₀):  -89275.592984 eV

Our DFT code, spin-polarised r²SCAN, polymorph S299, seeded moments: opposed 1 (some lines and columns)
Crystal: 22 atoms, lattice volume = 506.008 Å³
Starting moments: Σ|m| = 22 μB on 22 of 22 sites
SCF iter   1: F=-89265.926362 eV  dr2=1.58e1  M=0.032 μB ∫|m|=3.615 μB
SCF iter   2: F=-89272.844475 eV  dr2=5.56e0  M=0.000 μB ∫|m|=2.906 μB
SCF iter  24: F=-89275.595855 eV  dr2=5.05e-8  M=0.018 μB ∫|m|=0.048 μB
SCF iter  47: F=-89275.595840 eV  dr2=6.61e-11  M=0.001 μB ∫|m|=0.001 μB
SCF converged after 47 iterations
Magnetization: 0.0008 μB (112.0004 up, 111.9996 down)
Absolute magnetization: 0.0012 μB (∫|ρ↑−ρ↓|, with the PAW one-centre terms)
E sigma→0 (E₀):  -89275.589810 eV

Our DFT code, spin-polarised r²SCAN, polymorph S299, seeded moments: opposed 2 (some lines and columns)
Crystal: 22 atoms, lattice volume = 506.008 Å³
Starting moments: Σ|m| = 22 μB on 22 of 22 sites
SCF iter   1: F=-89266.074165 eV  dr2=1.58e1  M=0.311 μB ∫|m|=3.036 μB
SCF iter   2: F=-89269.400576 eV  dr2=1.03e1  M=0.287 μB ∫|m|=2.484 μB
SCF iter  16: F=-89275.597043 eV  dr2=8.55e-4  M=0.402 μB ∫|m|=0.471 μB
SCF iter  31: F=-89275.597873 eV  dr2=2.11e-8  M=0.414 μB ∫|m|=0.465 μB
SCF converged after 31 iterations
Magnetization: 0.4141 μB (112.2071 up, 111.7929 down)
Absolute magnetization: 0.4624 μB (∫|ρ↑−ρ↓|, with the PAW one-centre terms)
E sigma→0 (E₀):  -89275.592985 eV

Fixed total moments in r²SCAN, polymorph S299. The parallel start kept small moments, so its end isn't the state with M = 0
M (μB a cell)  E (eV)        above that end (meV a cell)
0.55           -89275.59195  1.04
1.1            -89275.56683  26.16
2.2            -89275.20575  387.24
4.4            -89273.40102  2191.97
8.8            -89268.80408  6788.90

Our DFT code, spin-polarised r²SCAN, polymorph S48 (state S53), seeded moments: parallel (some lines and columns)
Crystal: 44 atoms, lattice volume = 935.124 Å³
Starting moments: Σ|m| = 44 μB on 44 of 44 sites
SCF iter   1: F=-178532.607562 eV  dr2=3.35e1  M=2.135 μB ∫|m|=5.130 μB
SCF iter   2: F=-178542.592695 eV  dr2=1.68e1  M=1.893 μB ∫|m|=4.052 μB
SCF iter  13: F=-178551.822240 eV  dr2=9.07e-5  M=0.361 μB ∫|m|=0.449 μB
SCF iter  24: F=-178551.822288 eV  dr2=2.14e-10  M=0.333 μB ∫|m|=0.408 μB
SCF converged after 24 iterations
Magnetization: 0.3332 μB (224.1666 up, 223.8334 down)
Absolute magnetization: 0.4109 μB (∫|ρ↑−ρ↓|, with the PAW one-centre terms)
E sigma→0 (E₀):  -178551.815265 eV

Our DFT code, spin-polarised r²SCAN, polymorph S48 (state S53), seeded moments: opposed 1 (some lines and columns)
Crystal: 44 atoms, lattice volume = 935.124 Å³
Starting moments: Σ|m| = 44 μB on 44 of 44 sites
SCF iter   1: F=-178532.048639 eV  dr2=3.33e1  M=0.064 μB ∫|m|=6.638 μB
SCF iter   2: F=-178541.865079 eV  dr2=1.71e1  M=0.065 μB ∫|m|=5.460 μB
SCF iter  16: F=-178551.821936 eV  dr2=2.31e-6  M=-0.014 μB ∫|m|=0.046 μB
SCF iter  31: F=-178551.821952 eV  dr2=1.30e-10  M=0.000 μB ∫|m|=0.006 μB
SCF converged after 31 iterations
Magnetization: 0.0005 μB (224.0002 up, 223.9998 down)
Absolute magnetization: 0.0061 μB (∫|ρ↑−ρ↓|, with the PAW one-centre terms)
E sigma→0 (E₀):  -178551.813917 eV

Our DFT code, spin-polarised r²SCAN, polymorph S48 (state S53), seeded moments: opposed 2 (some lines and columns)
Crystal: 44 atoms, lattice volume = 935.124 Å³
Starting moments: Σ|m| = 44 μB on 44 of 44 sites
SCF iter   1: F=-178531.991867 eV  dr2=3.35e1  M=-0.243 μB ∫|m|=6.057 μB
SCF iter   2: F=-178547.445256 eV  dr2=9.31e0  M=-0.386 μB ∫|m|=4.958 μB
SCF iter  14: F=-178551.822122 eV  dr2=2.42e-5  M=-0.314 μB ∫|m|=0.401 μB
SCF iter  26: F=-178551.822288 eV  dr2=1.04e-9  M=-0.333 μB ∫|m|=0.407 μB
SCF converged after 26 iterations
Magnetization: -0.3329 μB (223.8336 up, 224.1664 down)
Absolute magnetization: 0.4090 μB (∫|ρ↑−ρ↓|, with the PAW one-centre terms)
E sigma→0 (E₀):  -178551.815263 eV

Fixed total moments in r²SCAN, polymorph S48 (state S53). The parallel start kept small moments, so its end isn't the state with M = 0
M (μB a cell)  E (eV)         above that end (meV a cell)
1.1            -178551.80336  11.90
2.2            -178551.76672  48.54
4.4            -178551.26294  552.33
8.8            -178548.83147  2983.79
17.6           -178538.91302  12902.24
